# Excerpts of the magnetic runs: VBSO3 (part 2 of 3)

These runs are our DFT code's, and start from VASP's structure. Unless another functional is named they are based on r²SCAN, with a Hubbard U where the polymorph has one.

The nominal charges in VBSO3 are V +5, B +3, S -2 and O -2.

Our DFT code, HSE06, polymorph S2, the lowest order, run in supercell 100/020/001
Crystal: 48 atoms, lattice volume = 590.534 Å³
Magnetization: 0.0000 μB (160.0000 up, 160.0000 down)
Absolute magnetization: 15.1632 μB (∫|ρ↑−ρ↓|, with the PAW one-centre terms)
E sigma→0 (E₀):  -45407.015277 eV

Our DFT code, HSE06, polymorph S2, a rival (uddu in 100/010/001), run in supercell 100/020/001
Crystal: 48 atoms, lattice volume = 590.534 Å³
Magnetization: 0.0000 μB (160.0000 up, 160.0000 down)
Absolute magnetization: 15.3542 μB (∫|ρ↑−ρ↓|, with the PAW one-centre terms)
E sigma→0 (E₀):  -45406.994851 eV

That rival above the lowest order, polymorph S2. It is the closest among the orders that fit one supercell with the lowest, kept their moments before the hybrid and differ from it in the fitted pairs' alignments. The hybrid's difference is rounded to a hundredth of a meV
functional  meV a primitive cell
r²SCAN      18.817
HSE06       10.210
other orders that lie below that rival in r²SCAN and weren't run in HSE06: 12, the nearest within 2.366 meV of the lowest

Classical Monte Carlo on the fitted couplings, without anisotropy, polymorph S2. Those that aren't determined keep the damped fit's own values. The order parameter m is the root of the spins' share in their strongest wavevector, and the other columns are the largest cell's. χ is from the net moment's mean square with nothing subtracted, so in a cell with a net moment it grows with the cell
T (K)  m, 576 spins  m, 1536 spins  m, 3840 spins  C (k_B a spin)  χ (μB/T a spin)  net moment / saturation  wavevector
11.8   0.841         0.856          0.895          1.12            0.00378          0.006                    0.167 0.5 0.125
15.6   0.804         0.826          0.857          1.13            0.00369          0.007                    0.167 0.5 0.125
20     0.689         0.776          0.804          1.02            0.00392          0.008                    0.167 0.5 0.125
25.6   0.652         0.666          0.739          1.20            0.00444          0.010                    0.167 0.5 0.125
34     0.519         0.386          0.535          1.36            0.00498          0.012                    0.167 0.5 0.125
45.1   0.265         0.193          0.149          1.05            0.00535          0.014                    0.167 0.5 0.125
55.7   0.222         0.151          0.107          0.74            0.00507          0.015                    0.167 0.5 0
74     0.193         0.132          0.087          0.64            0.00451          0.016                    0.167 0.5 0.125
91.5   0.187         0.123          0.082          0.59            0.00383          0.017                    0.167 0.5 0.125

Peaks in that Monte Carlo, polymorph S2
spins  peak of m's variance (K)  maximum of smoothed C (K)  its height (k_B a spin)
576    5.0                       34                         1.33
1536   30.6                      36.5                       1.29
3840   37.28                     34                         1.34
peak of m's variance for 8 sets of couplings drawn from the fit's errors, each cooled through half as many temperatures, 576 spins (K): 26.68, 15.35, 47.15, 43.04, 52.49, 40.31, 26.27, 57.85
their standard deviation (K): 14.61
m at the lowest temperature (2 K), from the smallest cell to the largest: 0.770, 0.947, 0.983
the largest cell's strongest wavevector at the 23 temperatures below the peak: 0.167 0.5 0.125 at 23
its highest m there: 0.983

The lowest order after its own relaxation in r²SCAN+D4, polymorph S2. A supercell has its own k-mesh, so this energy doesn't compare with the primitive cell's
state         atoms  volume (Å³ an atom)  space group  E (eV)        gap (eV)  moments (μB)
lowest order  48     12.283               P-1          -45523.33042  0.478     O |m| 0.00 to 0.17 V +1.18,+0.99,+1.18,+0.99,-1.18,-0.99,-1.18,-0.99


Our DFT code, the lowest of the runs with spin–orbit coupling, polymorph S2. Fully relativistic potentials give this energy a zero of its own.
Magnetization: |M| = 0.0000 μB,  M = (-0.0000, -0.0000, -0.0000) μB
E sigma→0 (E₀):  -45509.362171 eV



Our DFT code, high-frequency dielectric tensor by linear response in HSE06, polymorph S2, and the hybrid's share of exact exchange
  4.275   -0.676   -0.169
 -0.676    8.099   -0.263
 -0.169   -0.263    4.840
3 / trace = 3 / 17.214 = 0.174
Our DFT code warned that the k-mesh looks too coarse for this response.

On the structure relaxed in r2SCAN+EpsX+D4, polymorph S2 (48 atoms, P1, 12.25 Å³ an atom). The gaps are between the points of a coarse k-mesh, and so are upper limits
method and order                E (eV)        gap (eV)  net moment (μB)  moments (μB)
r2SCAN+EpsX+D4, lowest order    -45507.11115  2.475     0.0              O |m| 0.00 to 0.15 V +1.42,+0.79,+1.41,+0.79,-1.42,-0.79,-1.41,-0.79
r2SCAN+EpsX+D4, parallel spins  -45507.07276  2.283     12.0             O |m| 0.00 to 0.15 V +1.42,+0.79,+1.42,+0.79,+1.42,+0.79,+1.42,+0.79
HSE06+D4, lowest order          -45415.82628  2.163     0.0              O |m| 0.00 to 0.13 V +1.41,+0.77,+1.41,+0.77,-1.41,-0.77,-1.41,-0.77

The lowest order's own cell after that relaxation, and its moments over 0.3 μB, polymorph S2
a =  -5.9522   0.0062   0.0668  (Å; length 5.953)
b =   1.5200   0.7626  -8.2063  (Å; length 8.381)
c =  -1.6863 -12.0589  -0.0092  (Å; length 12.176)
element  fractional position   moment (μB)
V        0.3021 0.8198 0.3906  +1.42
V        0.0987 0.1393 0.4014  +0.79
V        0.1963 0.1824 0.1093  +1.41
V        0.4046 0.8642 0.0972  +0.79
V        0.8022 0.8198 0.8906  -1.42
V        0.5987 0.1393 0.9014  -0.79
V        0.6963 0.1824 0.6093  -1.41
V        0.9046 0.8642 0.5972  -0.79

Starting structure, polymorph S11, from a relaxation in r²SCAN+rVV10 that was later run again
atoms  volume (Å³ an atom)
48     12.199

The state that goes on, after relaxation of the cell and atoms in r²SCAN+D4, polymorph S11
state    atoms  volume (Å³ an atom)  space group  E (eV)        gap (eV)  moments (μB)
start 1  48     12.342               P1           -45522.84831  0.325     O |m| 0.00 to 0.19 V +1.16,+0.94,+1.18,+1.02,+1.20,+1.02,+1.22,+1.04

The primitive cell to which the supercells and wavevectors below refer, and its spins, polymorph S11
a =   7.1559  -0.0118   0.0345  (Å; length 7.156)
b =  -2.0761   8.3210  -0.0719  (Å; length 8.576)
c =  -0.5478  -1.3617   9.9603  (Å; length 10.068)
element  fractional position   moment (μB)
V        0.3646 0.6828 0.0446  +1.16
V        0.9058 0.3550 0.6546  +0.94
V        0.7964 0.3237 0.9574  +1.18
V        0.2450 0.6405 0.3482  +1.02
V        0.8596 0.6780 0.5457  +1.20
V        0.4119 0.3604 0.1543  +1.02
V        0.2930 0.3192 0.4567  +1.22
V        0.7487 0.6416 0.8469  +1.04

Collinear spin orders in r²SCAN, polymorph S11: the lowest 14 of 31, each against parallel spins in its own supercell (rows of the matrix on the primitive cell)
supercell    spins                             above parallel (meV a primitive cell)  gap (eV)
100/010/001  ududdudu                          -51.899                                0.40
100/020/001  dddddddduuuuuuuu                  -39.777                                0.37
100/011/002  ddudddddduduuuud                  -30.071                                0.38
100/010/002  ududduduuuuuuuuu                  -26.334                                0.36
101/011/002  duududduudduduud                  -18.986                                0.45
101/010/002  dudududuudududud                  -14.969                                0.44
100/010/001  uudddduu                          -10.039                                0.41
100/010/001  udduuddu                          -3.367                                 0.39
101/010/002  dddduuuuuuuudddd                  -0.386                                 0.44
101/010/002  dduudduuuddduudd                  36.593                                 0.29
101/011/002  ududududdududuuu                  62.778                                 0.28
100/020/001  uudddduddduuuudd                  99.734                                 0.40
101/010/002  duududduuduuduuu (sizes changed)  230.529                                0.40
101/010/002  uuuduuuddddudddu (sizes changed)  365.937                                0.36
sizes changed or none kept: the order's moments changed size by over a third, or vanished. It is ranked, but left out of any Heisenberg fit

The order that is called the lowest from here on, polymorph S11
ududdudu in 100/010/001

Heisenberg fit, E = −Σ J s·s′ over pairs of unit spins within 7.0 Å, polymorph S11: 12 orders, rms energy 42.620 meV, rms miss of an order that is left out 42.625 meV
pair  distance (Å)  pairs a cell  J (meV)         error (meV)
V–V   3.16–3.25     8             not determined
V–V   3.38–3.54     6             not determined
V–V   4.42–4.60     4             not determined
V–V   4.65–4.66     4             not determined
V–V   4.90–5.05     6             not determined
V–V   5.42–5.47     2             not determined
V–V   5.70–5.82     6             not determined
V–V   5.98–6.05     10            not determined
V–V   6.25–6.35     10            not determined
V–V   6.50–6.63     10            not determined
V–V   6.90–7.00     10            not determined
in a few of the fitted runs a spin changed its size by about a third or more, which can distort the couplings

Our DFT code, HSE06, polymorph S11, the lowest order, run in supercell 100/020/001
Crystal: 96 atoms, lattice volume = 1184.787 Å³
Magnetization: 0.0000 μB (320.0000 up, 320.0000 down)
Absolute magnetization: 30.2123 μB (∫|ρ↑−ρ↓|, with the PAW one-centre terms)
E sigma→0 (E₀):  -90813.335006 eV

Our DFT code, HSE06, polymorph S11, a rival (dddddddduuuuuuuu in 100/020/001), run in supercell 100/020/001
Crystal: 96 atoms, lattice volume = 1184.787 Å³
Magnetization: 0.0000 μB (320.0000 up, 320.0000 down)
Absolute magnetization: 30.3509 μB (∫|ρ↑−ρ↓|, with the PAW one-centre terms)
E sigma→0 (E₀):  -90813.298165 eV

That rival above the lowest order, polymorph S11. It is the closest among the orders that fit one supercell with the lowest, kept their moments before the hybrid and differ from it in the fitted pairs' alignments. The hybrid's difference is rounded to a hundredth of a meV
functional  meV a primitive cell
r²SCAN      12.121
HSE06       18.420

No Monte Carlo for polymorph S11, as the fit doesn't determine the couplings: it misses an order that is left out by over two fifths of the rms energy
range of the orders' energies, a spin, over k_B (K): 220

The lowest order after its own relaxation in r²SCAN+D4, polymorph S11
state         atoms  volume (Å³ an atom)  space group  E (eV)        gap (eV)  moments (μB)
lowest order  48     12.34                P1           -45522.90669  0.421     O |m| 0.00 to 0.19 V +1.17,-0.91,+1.18,-1.01,-1.19,+1.00,-1.21,+0.98


Our DFT code, the lowest of the runs with spin–orbit coupling, polymorph S11. Fully relativistic potentials give this energy a zero of its own.
Magnetization: |M| = 0.0004 μB,  M = (-0.0004, -0.0001, +0.0002) μB
E sigma→0 (E₀):  -45508.952326 eV

Our DFT code, high-frequency dielectric tensor by linear response in HSE06, polymorph S11, and the hybrid's share of exact exchange
  6.120   -0.221   -1.568
 -0.221    4.682   -0.209
 -1.568   -0.209    5.918
3 / trace = 3 / 16.720 = 0.179
Our DFT code warned that the k-mesh looks too coarse for this response.

On the structure relaxed in r2SCAN+EpsX+D4, polymorph S11 (48 atoms, P1, 12.289 Å³ an atom). The gaps are between the points of a coarse k-mesh, and so are upper limits
method and order                E (eV)        gap (eV)  net moment (μB)  moments (μB)
r2SCAN+EpsX+D4, lowest order    -45506.30071  2.45      0.0              O |m| 0.00 to 0.16 V +1.41,-0.77,+1.43,-0.81,-1.43,+0.79,-1.39,+0.79
r2SCAN+EpsX+D4, parallel spins  -45506.26407  2.399     12.0             O |m| 0.00 to 0.16 V +1.42,+0.77,+1.43,+0.81,+1.43,+0.79,+1.39,+0.79
HSE06+D4, lowest order          -45415.45515  2.145     0.0              O |m| 0.00 to 0.14 V +1.40,-0.75,+1.42,-0.79,-1.42,+0.77,-1.38,+0.77

The lowest order's own cell after that relaxation, and its moments over 0.3 μB, polymorph S11
a =   7.1549   0.0221  -0.0068  (Å; length 7.155)
b =  -2.0363   8.2738  -0.0082  (Å; length 8.521)
c =  -0.6116  -1.2963   9.9591  (Å; length 10.062)
element  fractional position   moment (μB)
V        0.3538 0.6884 0.0469  +1.41
V        0.9114 0.3549 0.6510  -0.77
V        0.8099 0.3239 0.9546  +1.43
V        0.2403 0.6410 0.3485  -0.81
V        0.8539 0.6817 0.5500  -1.43
V        0.4219 0.3688 0.1519  +0.79
V        0.2993 0.3219 0.4517  -1.39
V        0.7391 0.6383 0.8484  +0.79

Starting structure, polymorph S12, from a relaxation in r²SCAN+rVV10 that was later run again
atoms  volume (Å³ an atom)
48     12.152

The state that goes on, after relaxation of the cell and atoms in r²SCAN+D4, polymorph S12
state    atoms  volume (Å³ an atom)  space group  E (eV)        gap (eV)  moments (μB)
start 1  48     12.28                P-1          -45522.18919  0.233     O |m| 0.00 to 0.20 S -0.13,-0.20,-0.13,-0.01,+0.00,-0.01,+0.00,-0.20 V +1.11,+0.91,+1.12,+1.06,+1.12,+1.06,+1.11,+0.90

The primitive cell to which the supercells and wavevectors below refer, and its spins, polymorph S12
a =   7.1550  -0.0990   0.0116  (Å; length 7.156)
b =  -2.2495   8.3100  -0.0043  (Å; length 8.609)
c =  -0.5728  -1.3043   9.9504  (Å; length 10.052)
element  fractional position   moment (μB)
V        0.3731 0.6854 0.0418  +1.11
V        0.8975 0.3480 0.6584  +0.91
V        0.7863 0.3256 0.9595  +1.12
V        0.2502 0.6379 0.3454  +1.06
V        0.8703 0.6735 0.5430  +1.12
V        0.4064 0.3613 0.1571  +1.06
V        0.2832 0.3138 0.4608  +1.11
V        0.7588 0.6510 0.8442  +0.91

Collinear spin orders in r²SCAN, polymorph S12: the lowest 14 of 33, each against parallel spins in its own supercell (rows of the matrix on the primitive cell)
supercell    spins                             above parallel (meV a primitive cell)  gap (eV)
100/010/001  ududdudu                          -141.663                               0.41
100/020/001  uuuuuuuudddddddd                  -128.433                               0.38
100/010/001  udduuddu                          -94.494                                0.42
101/011/002  duududduudduduud                  -76.071                                0.42
101/010/002  dddduuuuuuuudddd                  -54.466                                0.40
100/010/001  uudddduu                          -18.187                                0.10
101/010/002  dudududuudududud                  8.520                                  0.13
101/011/002  ududududdududuuu                  21.649                                 0.31
100/020/001  uudddduudduduudd                  39.817                                 0.19
101/011/002  dddduuuuuuuudddu                  202.631                                0.00
101/011/002  dduddduuuuduuudd (sizes changed)  297.692                                0.05
101/011/002  duuuudduudddddud (sizes changed)  365.394                                0.28
100/010/001  uuuddudd (sizes changed)          393.578                                0.30
101/010/002  uuuduuuddddudddu (sizes changed)  429.459                                0.23
sizes changed or none kept: the order's moments changed size by over a third, or vanished. It is ranked, but left out of any Heisenberg fit
in some unmarked rows a spin has nearly vanished, in that run or in its supercell's parallel start, so their energies don't compare spin orders alone

The order that is called the lowest from here on, polymorph S12
ududdudu in 100/010/001

Heisenberg fit, E = −Σ J s·s′ over pairs of unit spins within 7.0 Å, polymorph S12: 10 orders, rms energy 98.875 meV, rms miss of an order that is left out 98.878 meV
pair  distance (Å)  pairs a cell  J (meV)         error (meV)
V–V   3.18–3.35     9             not determined
V–V   3.44–3.54     5             not determined
V–V   4.45–4.65     6             not determined
V–V   4.68–4.87     4             not determined
V–V   4.97–5.05     4             not determined
V–V   5.38–5.53     2             not determined
V–V   5.67–5.74     6             not determined
V–V   5.97–6.09     10            not determined
V–V   6.20–6.37     11            not determined
V–V   6.48–6.64     7             not determined
V–V   6.68–6.81     2             not determined
V–V   6.88–6.97     12            not determined
a spin had nearly vanished in some of the runs that this fit was given, which can distort the couplings

Our DFT code, HSE06, polymorph S12, the lowest order, run in supercell 100/020/001
Crystal: 96 atoms, lattice volume = 1178.924 Å³
Magnetization: 0.0000 μB (320.0000 up, 320.0000 down)
Absolute magnetization: 32.6168 μB (∫|ρ↑−ρ↓|, with the PAW one-centre terms)
E sigma→0 (E₀):  -90811.123186 eV

Our DFT code, HSE06, polymorph S12, a rival (uuuuuuuudddddddd in 100/020/001), run in supercell 100/020/001
Crystal: 96 atoms, lattice volume = 1178.924 Å³
Magnetization: 0.0000 μB (320.0000 up, 320.0000 down)
Absolute magnetization: 32.6188 μB (∫|ρ↑−ρ↓|, with the PAW one-centre terms)
E sigma→0 (E₀):  -90811.144078 eV

That rival above the lowest order, polymorph S12. It is the closest among the orders that fit one supercell with the lowest, kept their moments before the hybrid and differ from it in the fitted pairs' alignments. The hybrid's difference is rounded to a hundredth of a meV
functional  meV a primitive cell
r²SCAN      13.230
HSE06       -10.450

No Monte Carlo for polymorph S12, as the fit doesn't determine the couplings: it misses an order that is left out by over two fifths of the rms energy
range of the orders' energies, a spin, over k_B (K): 499
a spin had nearly vanished in some of the runs, so this range can include the cost of losing it, and not only that of turning spins

The lowest order after its own relaxation in r²SCAN+D4, polymorph S12
state         atoms  volume (Å³ an atom)  space group  E (eV)        gap (eV)  moments (μB)
lowest order  48     12.339               P1           -45522.90652  0.424     O |m| 0.00 to 0.19 V +1.17,-0.92,+1.17,-1.01,-1.19,+1.01,-1.21,+0.98


Our DFT code, the lowest of the runs with spin–orbit coupling, polymorph S12. Fully relativistic potentials give this energy a zero of its own.
Magnetization: |M| = 0.0004 μB,  M = (-0.0004, -0.0001, +0.0002) μB
E sigma→0 (E₀):  -45508.951902 eV

Our DFT code, high-frequency dielectric tensor by linear response in HSE06, polymorph S12, and the hybrid's share of exact exchange
  6.139   -0.212   -1.576
 -0.212    4.683   -0.222
 -1.576   -0.222    5.925
3 / trace = 3 / 16.748 = 0.179
Our DFT code warned that the k-mesh looks too coarse for this response.

On the structure relaxed in r2SCAN+EpsX+D4, polymorph S12 (48 atoms, P1, 12.29 Å³ an atom). The gaps are between the points of a coarse k-mesh, and so are upper limits
method and order                E (eV)        gap (eV)  net moment (μB)  moments (μB)
r2SCAN+EpsX+D4, lowest order    -45506.30071  2.45      0.0              O |m| 0.00 to 0.16 V +1.41,-0.77,+1.43,-0.81,-1.43,+0.79,-1.39,+0.79
r2SCAN+EpsX+D4, parallel spins  -45506.26405  2.399     12.0             O |m| 0.00 to 0.16 V +1.42,+0.77,+1.43,+0.81,+1.43,+0.79,+1.39,+0.79
HSE06+D4, lowest order          -45415.4555   2.145     0.0              O |m| 0.00 to 0.14 V +1.40,-0.75,+1.42,-0.79,-1.42,+0.77,-1.38,+0.77

The lowest order's own cell after that relaxation, and its moments over 0.3 μB, polymorph S12
a =   7.1552   0.0541   0.0007  (Å; length 7.155)
b =  -2.0717   8.2643   0.0004  (Å; length 8.520)
c =  -0.6177  -1.3144   9.9572  (Å; length 10.063)
element  fractional position   moment (μB)
V        0.3537 0.6882 0.0465  +1.41
V        0.9115 0.3547 0.6505  -0.77
V        0.8097 0.3238 0.9542  +1.43
V        0.2402 0.6409 0.3481  -0.81
V        0.8537 0.6815 0.5496  -1.43
V        0.4219 0.3686 0.1515  +0.79
V        0.2994 0.3218 0.4513  -1.39
V        0.7390 0.6381 0.8480  +0.79

Starting structure, polymorph S13, from a relaxation in r²SCAN+rVV10 that was later run again
atoms  volume (Å³ an atom)
48     12.061

The state that goes on, after relaxation of the cell and atoms in r²SCAN+D4, polymorph S13
state    atoms  volume (Å³ an atom)  space group  E (eV)        gap (eV)  moments (μB)
start 1  48     12.406               P1           -45522.84383  0.37      O |m| 0.00 to 0.18 V +0.92,+0.98,+1.21,+1.26,+0.91,+0.92,+1.22,+1.46

The primitive cell to which the supercells and wavevectors below refer, and its spins, polymorph S13
a =   6.0069   0.0042  -0.0125  (Å; length 6.007)
b =   2.3118   9.8775  -0.0050  (Å; length 10.144)
c =   0.5835   3.1475  10.0365  (Å; length 10.535)
element  fractional position   moment (μB)
V        0.9200 0.4876 0.1655  +0.92
V        0.2950 0.2977 0.0338  +0.97
V        0.2150 0.5709 0.7273  +1.21
V        0.8429 0.7608 0.8569  +1.26
V        0.4588 0.9640 0.6814  +0.91
V        0.7859 0.7997 0.5397  +0.92
V        0.7143 0.0705 0.2306  +1.22
V        0.3380 0.2678 0.3519  +1.46

Collinear spin orders in r²SCAN, polymorph S13: the lowest 14 of 35, each against parallel spins in its own supercell (rows of the matrix on the primitive cell)
supercell    spins             above parallel (meV a primitive cell)  gap (eV)
100/011/002  uudddduddduuuudu  -39.177                                0.39
100/010/001  uuuuuuud          -33.305                                0.36
100/010/001  udduuuud          -27.265                                0.35
100/020/001  uuuuuududdddddud  -22.669                                0.39
100/011/002  duduuuduududddud  -13.590                                0.36
101/011/002  dduuuudduudddduu  2.295                                  0.41
200/010/001  uuuuuuuddddddddu  2.524                                  0.43
100/010/001  uuuuuddd          3.241                                  0.33
100/010/001  uuuudddd          18.926                                 0.33
101/011/002  udududuududududd  31.647                                 0.41
100/010/001  uuuuduuu          41.214                                 0.34
101/011/002  ududdudududuudud  42.670                                 0.39
101/011/002  dduududduudduduu  44.575                                 0.40
100/010/001  udduuddu          45.268                                 0.30

The order that is called the lowest from here on, polymorph S13
uudddduddduuuudu in 100/011/002

Heisenberg fit, E = −Σ J s·s′ over pairs of unit spins within 7.0 Å, polymorph S13: 25 orders, rms energy 264.299 meV, rms miss of an order that is left out 19.334 meV
pair  distance (Å)  pairs a cell  J (meV)  error (meV)
V–V   2.93–2.99     2             13.745   1.522
V–V   3.14–3.31     8             -0.417   0.778
V–V   3.53–3.55     3             87.922   1.695
V–V   3.85–3.85     1             -14.647  2.125
V–V   4.44–4.61     4             1.636    1.351
V–V   4.67–4.79     6             1.571    1.183
V–V   5.02–5.16     4             0.417    1.086
V–V   5.25–5.25     1             1.123    2.732
V–V   5.52–5.68     5             -0.562   0.840
V–V   6.00–6.19     14            0.118    0.400
V–V   6.33–6.52     15            -0.453   0.461
V–V   6.61–6.69     3             -0.865   1.300
V–V   6.92–6.99     8             0.692    0.561

Our DFT code, HSE06, polymorph S13, the lowest order, run in supercell 100/011/002
Crystal: 96 atoms, lattice volume = 1190.946 Å³
Magnetization: 0.0000 μB (320.0000 up, 320.0000 down)
Absolute magnetization: 29.0777 μB (∫|ρ↑−ρ↓|, with the PAW one-centre terms)
E sigma→0 (E₀):  -90813.990810 eV

Our DFT code, HSE06, polymorph S13, a rival (uuuuuuud in 100/010/001), run in supercell 100/011/002
Crystal: 96 atoms, lattice volume = 1190.946 Å³
Magnetization: 16.0000 μB (328.0000 up, 312.0000 down)
Absolute magnetization: 28.8085 μB (∫|ρ↑−ρ↓|, with the PAW one-centre terms)
E sigma→0 (E₀):  -90813.972295 eV

That rival above the lowest order, polymorph S13. It is the closest among the orders that fit one supercell with the lowest, kept their moments before the hybrid and differ from it in the fitted pairs' alignments. The hybrid's difference is rounded to a hundredth of a meV
functional  meV a primitive cell
r²SCAN      5.873
HSE06       9.260

Classical Monte Carlo on the fitted couplings, without anisotropy, polymorph S13. The order parameter m is the root of the spins' share in their strongest wavevector, and the other columns are the largest cell's. χ is from the net moment's mean square with nothing subtracted, so in a cell with a net moment it grows with the cell
T (K)  m, 768 spins  m, 1024 spins  m, 3456 spins  C (k_B a spin)  χ (μB/T a spin)  net moment / saturation  wavevector
8.56   0.739         0.850          0.874          1.07            0.0132           0.010                    0.083 0.167 0.5
10.6   0.615         0.645          0.847          1.01            0.0159           0.012                    0.083 0.167 0.5
14.1   0.594         0.679          0.790          1.13            0.0179           0.015                    0.083 0.167 0.5
18.6   0.525         0.488          0.706          0.97            0.0158           0.016                    0.083 0.167 0.5
23.1   0.468         0.493          0.540          1.04            0.0253           0.023                    0.083 0.167 0.5
30.6   0.362         0.327          0.213          1.24            0.0233           0.026                    0.083 0.167 0.5
40.6   0.251         0.234          0.142          0.96            0.0223           0.029                    0.083 0.167 0.5
50.2   0.226         0.205          0.122          1.03            0.0126           0.024                    0 0.167 0.5

Peaks in that Monte Carlo, polymorph S13
spins  peak of m's variance (K)  maximum of smoothed C (K)  its height (k_B a spin)
768    26.61                     24.8                       1.26
1024   12.23                     23.1                       1.18
3456   25.75                     26.6                       1.19
peak of m's variance for 8 sets of couplings drawn from the fit's errors, each cooled through half as many temperatures, 768 spins (K): 40.2, 27.44, 41.44, 35.23, 20.33, 17.79, 22.12, 26.15
their standard deviation (K): 9.08
m at the lowest temperature (2 K), from the smallest cell to the largest: 0.955, 0.879, 0.972
the largest cell's strongest wavevector at the 20 temperatures below the peak: 0.083 0.167 0.5 at 20
its highest m there: 0.972

The lowest order after its own relaxation in r²SCAN+D4, polymorph S13. A supercell has its own k-mesh, so this energy doesn't compare with the primitive cell's
state         atoms  volume (Å³ an atom)  space group  E (eV)        gap (eV)  moments (μB)
lowest order  96     12.391               P1           -91045.78607  0.401     O |m| 0.00 to 0.18 V |m| 0.88 to 1.43


Our DFT code, the lowest of the runs with spin–orbit coupling, polymorph S13. Fully relativistic potentials give this energy a zero of its own.
Magnetization: |M| = 0.0000 μB,  M = (-0.0000, -0.0000, -0.0000) μB
E sigma→0 (E₀):  -91017.864838 eV



Our DFT code, high-frequency dielectric response in HSE06, polymorph S13
The run left the spins that it started with, so it sets no share of exact exchange, and the final method is HSE06+D4.

On the structure relaxed in HSE06+D4, polymorph S13 (96 atoms, P1, 12.329 Å³ an atom). The gaps are between the points of a coarse k-mesh, and so are upper limits
method and order          E (eV)        gap (eV)  net moment (μB)  moments (μB)
HSE06+D4, lowest order    -90831.10428  1.746     0.0              O |m| 0.00 to 0.13 V |m| 0.76 to 1.48
HSE06+D4, parallel spins  -90831.0353   1.721     24.0             O |m| 0.00 to 0.13 V |m| 0.77 to 1.48

The lowest order's own cell after that relaxation, and its moments over 0.3 μB, polymorph S13
a =  -5.9882   0.0024   0.0172  (Å; length 5.988)
b =   1.7235   6.6896 -10.0496  (Å; length 12.195)
c =  -2.8643 -12.9748 -10.0545  (Å; length 16.663)
element  fractional position   moment (μB)
V        0.0775 0.6616 0.1750  +0.78
V        0.7059 0.6332 0.3346  +0.77
V        0.7893 0.4258 0.8516  -1.40
V        0.1582 0.4544 0.6917  -1.45
V        0.5453 0.6402 0.6779  -0.79
V        0.2171 0.6310 0.8319  -0.77
V        0.2884 0.4234 0.3502  +1.40
V        0.6599 0.4575 0.1916  -1.48
V        0.0775 0.1616 0.6750  -0.78
V        0.7059 0.1332 0.8346  -0.77
V        0.7893 0.9258 0.3516  +1.40
V        0.1582 0.9544 0.1917  +1.45
V        0.5453 0.1402 0.1779  +0.79
V        0.2171 0.1310 0.3319  +0.77
V        0.2884 0.9234 0.8501  -1.40
V        0.6599 0.9575 0.6916  +1.48

Starting structure, polymorph S40, as r²SCAN+rVV10 relaxed it
atoms  volume (Å³ an atom)
48     13.585

Our DFT code, linear response in r²SCAN+U, polymorph S40, in a first state, with U in = V 4.0 eV, cell repeated 2×1×1
Crystal: 96 atoms, lattice volume = 1304.181 Å³
V (atom 40 and its equivalents): n₀ = 3.2671, χ₀ = -0.3350 eV⁻¹, χ = -0.1250 eV⁻¹, U = 4.919 eV
V (atom 41 and its equivalents): n₀ = 3.1347, χ₀ = -0.4457 eV⁻¹, χ = -0.1281 eV⁻¹, U = 5.490 eV
V (atom 44 and its equivalents): n₀ = 3.2388, χ₀ = -0.4931 eV⁻¹, χ = -0.1339 eV⁻¹, U = 5.359 eV
V (atom 45 and its equivalents): n₀ = 3.1717, χ₀ = -0.3047 eV⁻¹, χ = -0.1186 eV⁻¹, U = 5.012 eV

Our DFT code, linear response in r²SCAN+U, polymorph S40, in the lowest state of the search below, with U in = V 5.19 eV, cell repeated 2×1×1
Crystal: 96 atoms, lattice volume = 1304.181 Å³
V (atom 40 and its equivalents): n₀ = 3.2248, χ₀ = -0.2942 eV⁻¹, χ = -0.1212 eV⁻¹, U = 4.782 eV
V (atom 41 and its equivalents): n₀ = 3.0983, χ₀ = -0.4257 eV⁻¹, χ = -0.1266 eV⁻¹, U = 5.506 eV
V (atom 44 and its equivalents): n₀ = 3.1945, χ₀ = -0.4663 eV⁻¹, χ = -0.1325 eV⁻¹, U = 5.363 eV
V (atom 45 and its equivalents): n₀ = 3.1414, χ₀ = -0.2508 eV⁻¹, χ = -0.1130 eV⁻¹, U = 4.778 eV

U by element, polymorph S40. The U used comes from the state before the last search, as the mean over that element's sites, and the last column is how far it moves when recalculated in that search's lowest state
element  U used (eV)  from             change (eV)
V        5.19         linear response  -0.08

Occupation-matrix control in r²SCAN+U, polymorph S40, V with 0 electrons on four of the cell's eight V ions, over which the whole cell's energy is shared, while the others start as they last ended: 1 of 1 starts converged (the shell has 1 high-spin filling), and the lowest 1 are listed. Heights are counted from the state that the search began with, which lies below them all
start           above lowest (eV an ion)  gap (eV)  moments (μB)
↑ none, ↓ none  0.0001                    0.42      O |m| 0.00 to 0.29 V |m| 1.04 to 1.41

Occupation-matrix control in r²SCAN+U, polymorph S40, V with 1 electrons on four of the cell's eight V ions, over which the whole cell's energy is shared, while the others start as they last ended: 5 of 5 starts converged (the shell has 5 high-spin fillings), and the lowest 5 are listed
start            above lowest (eV an ion)  gap (eV)  moments (μB)
↑ xy, ↓ none     0.0000                    0.42      O |m| 0.00 to 0.28 V |m| 1.04 to 1.41
↑ xz, ↓ none     0.0000                    0.45      O |m| 0.00 to 0.29 V |m| 1.04 to 1.41
↑ x2-y2, ↓ none  0.0000                    0.42      O |m| 0.00 to 0.29 V |m| 1.04 to 1.41
↑ z2, ↓ none     0.0001                    0.45      O |m| 0.00 to 0.29 V |m| 1.04 to 1.41
↑ yz, ↓ none     0.0002                    0.43      O |m| 0.00 to 0.29 V |m| 1.05 to 1.40

Our DFT code, U-ramping in r²SCAN+U, polymorph S40 (some columns)
ramp step   1: up U = 0.0000 eV  F+E_penalty+E_count = -45519.17107054 eV  (n_scf = 28, accepted)
ramp step   2: up U = 0.2500 eV  F+E_penalty+E_count = -45517.63228911 eV  (n_scf = 16, accepted)
ramp step   3: up U = 0.5000 eV  F+E_penalty+E_count = -45516.10665579 eV  (n_scf = 18, accepted)
ramp step   4: up U = 1.0000 eV  F+E_penalty+E_count = -45513.09333112 eV  (n_scf = 21, accepted)
ramp step   5: up U = 1.5000 eV  F+E_penalty+E_count = -45510.12917424 eV  (n_scf = 23, accepted)
ramp step   6: up U = 2.2500 eV  F+E_penalty+E_count = -45505.77351809 eV  (n_scf = 27, accepted)
ramp step   7: up U = 3.0000 eV  F+E_penalty+E_count = -45501.52598996 eV  (n_scf = 26, accepted)
ramp step   8: up U = 3.7500 eV  F+E_penalty+E_count = -45497.38600093 eV  (n_scf = 27, accepted)
ramp step   9: up U = 4.5000 eV  F+E_penalty+E_count = -45493.35166213 eV  (n_scf = 38, accepted)
ramp step  10: up U = 5.1900 eV  F+E_penalty+E_count = -45489.73133075 eV  (n_scf = 44, accepted)

The routes to the ground state at that U, polymorph S40. Each is named for its start, which the run is free to leave. The fillings tried have the nominal charge's count of electrons, or one within an electron of it. Where none of them beat the state that the search began with, an element's lowest filling is that state's
route                          E (eV)        gap (eV)  moments (μB)
lowest of all                  -45489.73133  0.429     O |m| 0.00 to 0.29 V +1.41,+1.04,+1.41,+1.04,+1.08,+1.37,+1.08,+1.37
each element's lowest filling  -45489.73127  0.425     O |m| 0.00 to 0.29 V +1.41,+1.04,+1.41,+1.04,+1.08,+1.37,+1.08,+1.37
Our code's search              -45489.73133  0.428     O |m| 0.00 to 0.29 V +1.41,+1.04,+1.41,+1.04,+1.08,+1.37,+1.08,+1.37
U-ramping                      -45489.73133  0.429     O |m| 0.00 to 0.29 V +1.41,+1.04,+1.41,+1.04,+1.08,+1.37,+1.08,+1.37

The state that goes on, after relaxation of the cell and atoms in r²SCAN+U+D4, polymorph S40
state      atoms  volume (Å³ an atom)  space group  E (eV)        gap (eV)  moments (μB)
filling 1  48     13.946               P1           -45494.38585  1.441     O |m| 0.00 to 0.19 V +0.97,+0.86,+1.53,+1.50,+0.88,+1.53,+0.88,+1.54

The primitive cell to which the supercells and wavevectors below refer, and its spins, polymorph S40
a =   6.1904   0.0103   0.0513  (Å; length 6.191)
b =  -2.8841  10.0442   0.0463  (Å; length 10.450)
c =  -0.9652  -3.4311  10.7291  (Å; length 11.306)
element  fractional position   moment (μB)
V        0.1205 0.9918 0.7704  +0.97
V        0.9362 0.2379 0.0874  +0.86
V        0.8868 0.0107 0.2495  +1.53
V        0.0566 0.7495 0.9131  +1.50
V        0.6438 0.5077 0.7708  +0.88
V        0.4424 0.7675 0.1120  +1.53
V        0.3484 0.4907 0.2238  +0.88
V        0.5686 0.2336 0.8851  +1.54

Collinear spin orders in r²SCAN+U, polymorph S40: the lowest 14 of 38, each against parallel spins in its own supercell (rows of the matrix on the primitive cell)
supercell    spins             above parallel (meV a primitive cell)  gap (eV)
101/011/002  duududduudduduud  -0.695                                 1.57
100/010/001  udduuddu          0.401                                  1.52
101/010/002  ddddduuduuuuuddu  2.776                                  1.57
110/020/001  uuuuduudduududdu  2.809                                  1.54
100/011/002  ddddduuddddddddd  3.262                                  1.46
100/010/002  uuuuduuduuuuuuuu  3.668                                  1.45
100/010/002  duuduuuuuuuuuuuu  4.414                                  1.44
100/010/001  uuuuduud          7.350                                  1.52
101/010/002  duudduududduuddu  8.101                                  1.57
100/010/001  udduduud          10.977                                 1.55
100/010/001  uuuudddd          21.956                                 1.53
101/011/002  dddduuuuuududddd  29.461                                 1.51
101/011/002  duddduududduuddu  36.086                                 1.56
101/011/002  uuuuuuuudddudddd  40.088                                 1.54
